# Thermal conductivity of the lattice: Np5Ge4F28, polymorph F2

The nominal charges in Np5Ge4F28 are Np +4, Ge +2 and F -1.

Thermal conductivity of the lattice of polymorph F2, from three-phonon and isotope scattering in PET-OMat (phono3py, relaxation times, with the terms between branches)
Polymorph F2's values are those of ordering F2-1 (P1, 37 atoms) alone. It stands for 100% of the weight at 300 K, which is its own and that of any other orderings that weren't calculated and are assigned to it. It is periodic, so disorder among the sites isn't included.
| T (K) | Mean over directions (W/(m K)) | Share from coherence between branches |
| --- | --- | --- |
| 100 | 0.429 | 63% |
| 200 | 0.493 | 82% |
| 300 | 0.525 | 88% |
| 600 | 0.553 | 94% |
| 900 | 0.559 | 96% |

At 300 K, in W/(m K)
| Mean | Error bar | Along a | Along b | Along c | Mean with 30 nm grains |
| --- | --- | --- | --- | --- | --- |
| 0.52 | ±0.04 | 0.590 | 0.561 | 0.422 | 0.522 |

Sources of the error bar of F2, added in quadrature
| Source | Arithmetic | Change (W/(m K)) |
| --- | --- | --- |
| Mesh, carried on to an endless one | (0.525 − 0.512)/(∛(125/48) − 1) | 0.035 |
| Range of the constants | 0.507 − 0.512 | −0.005 |

Diffusivity κ/C and effusivity √(κC) of F2, from the mean conductivity and the harmonic heat capacity
| T (K) | κ (W/(m K)) | C (MJ/(m³ K)) | Diffusivity (mm²/s) | Effusivity (W √s/(m² K)) |
| --- | --- | --- | --- | --- |
| 100 | 0.429 | 1.32 | 0.325 | 750 |
| 300 | 0.525 | 2.17 | 0.242 | 1070 |
| 600 | 0.553 | 2.34 | 0.236 | 1140 |

The modes of F2 at 300 K, with medians weighted by the heat carried as particles
| Median frequency (THz) | Speed (km/s) | Lifetime (ps) | Mean free path (nm) |
| --- | --- | --- | --- |
| 1.4 | 0.95 | 0.54 | 0.48 |

Anharmonicity of F2
| T (K) | Width ÷ frequency, capped at 100%, mean by heat capacity | Heat capacity in overdamped modes | Anharmonic share of the rms force |
| --- | --- | --- | --- |
| 100 | 5.3% | 0.0% | 29% |
| 300 | 14.3% | 0.0% | 46% |
| 600 | 27.9% | 0.0% | 58% |

Limits and warnings
The bar is the mean's alone, and covers the mesh and the range of the third-order constants, but those constants weren't tested against DFT for F2. It doesn't cover the harmonic supercell's size, four-phonon scattering, the shift of frequencies with temperature or defects, which may matter more.
In F2 the modes' widths at 300 K average 14% of their frequencies, counting none as over 100%, and modes wider than their frequency hold 0.0% of the heat capacity. The theory takes the widths to be small, so the value is far rougher than its bar.
For these phonons DFT's structure of F2 was relaxed afresh in PET-OMat, which changed it by 11.0% in volume and up to 0.62 Å in an atom's place. The phonons are those of the result, which can differ from the search's structure too.
The potential has no spins, so magnetic order, its heat capacity and its coupling to the lattice are left out.
In F2 46% of the rms force at 300 K isn't harmonic, so its values at that temperature and above are rough.
No separate long-range electric term is added to the phonons, so the splitting of longitudinal from transverse optical modes is missing at Γ and rough near it.
The values are for a perfect crystal, and assume that the phase survives at each temperature.

Potential
The potential here is PET-OMat (pet-omat-s v1.0.0), an open one that learned PBE and covers these elements. It has no spin–orbit coupling, and no bar covers that. Np is given a mass of 237.05, and the heat and damage of radioactive decay are left out.

Wall time and hardware
The test of anharmonicity, the third-order constants and phono3py's three runs, in PET-OMat, for F2 (37 atoms in the cell): 2,661 s on 60 CPU cores, of which the potential used 32.


